# Isotope shifts of the vibrations: Yb4Pb3Se3N12, polymorph S17

The nominal charges in Yb4Pb3Se3N12 are Yb +3, Pb +4, Se +4 and N -3.

Settings, polymorph S17 of Yb4Pb3Se3N12
Our DFT code, 500 eV, 0 K, no spin–orbit coupling; structure and forces: r²SCAN+rVV10 with a Hubbard U of 5.63 eV on Yb
U of 5.63 eV on Yb: the same as in the magnetic calculations, where it is calculated by linear response but marked as unsettled
collinear spins, 2.0 μB in the cell: opposed moments (3 Yb up, 1 Yb down); the magnetic calculations found this polymorph's lowest order in another arrangement of its atoms, so it isn't used here
not calculated: anharmonicity, mixtures of isotopes

Largest harmonic isotope shift of an unmixed mode for each substitution, polymorph S17 of Yb4Pb3Se3N12
isotope  cm⁻¹    symmetry  element's share  shift (cm⁻¹)
¹⁵N      2412.4  A         100%             -81.23
⁸²Se     183.6   A         74%              -2.44
modes within their noise of zero: 42 cm⁻¹ (A)
